# Searches of neighbouring compositions: Zr2Si3Se9O

DFT here is VASP in r²SCAN+rVV10. “The potential” is a learned interatomic potential.

Zr2SiSe6, as DFT relaxed it:
P2/m; a 6.609, b 3.718, c 18.952, α 90.0, β 96.4, γ 90.0
Zr 2m 0.551 0.000 0.165
Zr 2n 0.051 0.500 0.164
Si 2m 0.662 0.000 0.454
Se 2m 0.807 0.000 0.919
Se 2m 0.681 0.000 0.575
Se 2n 0.820 0.500 0.408
Se 2n 0.692 0.500 0.081
Se 2n 0.592 0.500 0.751
Se 2m 0.910 0.000 0.248
Zr has 6 Se at 2.68–2.70 Å; Si has 4 Se at 2.28–2.35 Å.

The relaxation of Zr2SiSe6 on the coarser k-mesh, printed by the script:
step   energy/eV  volume/Å³  force/(eV/Å)  pressure/GPa  cycles
   1  -306.06676    447.907         0.124         1.534      12
   2  -306.09943    456.909         0.141         1.013      14
   3  -306.12688    462.496        0.0293        -0.025      13
   4  -306.12791    462.813        0.0056         0.008      14

VASP's OSZICAR for Zr2SiSe6, on the final 6×4×2 k-mesh:
       N       E                     dE             d eps       ncg     rms          rms(c)
DAV:   1    -0.306280205269E+03   -0.30628E+03   -0.60813E+00  4912   0.946E+00    0.272E+00
DAV:   2    -0.306195398573E+03    0.84807E-01   -0.25476E-01  5632   0.257E+00    0.171E+00
DAV:   3    -0.306185176059E+03    0.10223E-01   -0.18759E-01  5176   0.138E+00    0.504E-01
DAV:   4    -0.306183960615E+03    0.12154E-02   -0.18040E-02  5320   0.617E-01    0.185E-01
DAV:   5    -0.306184157417E+03   -0.19680E-03   -0.31518E-03  5232   0.230E-01    0.616E-02
DAV:   6    -0.306184125265E+03    0.32152E-04   -0.66442E-04  6096   0.876E-02    0.221E-02
DAV:   7    -0.306184119156E+03    0.61092E-05   -0.39199E-05  5128   0.278E-02    0.766E-03
DAV:   8    -0.306184119740E+03   -0.58396E-06   -0.85159E-06  3496   0.121E-02
   1 F= -.30618412E+03 E0= -.30618412E+03  d E =-.452034E-14

ZrSi2Se6, as DFT relaxed it:
P-1; a 3.577, b 7.202, c 18.639, α 81.7, β 84.6, γ 89.8
Zr 2i 0.705 0.111 0.084
Si 2i 0.539 0.527 0.421
Si 2i 0.128 0.084 0.243
Se 2i 0.829 0.137 0.833
Se 2i 0.259 0.219 0.980
Se 2i 0.170 0.334 0.152
Se 2i 0.078 0.554 0.341
Se 2i 0.589 0.072 0.322
Se 2i 0.501 0.257 0.501
Zr has 7 Se at 2.65–2.84 Å; Si has 4 Se at 2.26–2.31 Å.

The relaxation of ZrSi2Se6 on the coarser k-mesh, printed by the script:
step   energy/eV  volume/Å³  force/(eV/Å)  pressure/GPa  cycles
   1  -268.27775    459.446         0.135         1.322      10
   2  -268.30068    468.687        0.1301         0.883      11
   3  -268.32276    472.959        0.0271             0      12
   4  -268.32347    473.096        0.0102        -0.008      14

VASP's OSZICAR for ZrSi2Se6, on the final 7×3×2 k-mesh:
       N       E                     dE             d eps       ncg     rms          rms(c)
DAV:   1    -0.268539851321E+03   -0.26854E+03   -0.45053E+00  3913   0.855E+00    0.333E+00
DAV:   2    -0.268392691365E+03    0.14716E+00   -0.36632E-01  4640   0.316E+00    0.215E+00
DAV:   3    -0.268384633310E+03    0.80581E-02   -0.12446E-01  4200   0.132E+00    0.969E-01
DAV:   4    -0.268387077950E+03   -0.24446E-02   -0.31493E-02  4680   0.645E-01    0.197E-01
DAV:   5    -0.268386075675E+03    0.10023E-02   -0.52278E-03  4296   0.265E-01    0.844E-02
DAV:   6    -0.268386099746E+03   -0.24071E-04   -0.12499E-03  4408   0.119E-01    0.240E-02
DAV:   7    -0.268386096289E+03    0.34568E-05   -0.80502E-05  4760   0.473E-02    0.139E-02
DAV:   8    -0.268386100958E+03   -0.46687E-05   -0.40017E-05  4192   0.194E-02
   1 F= -.26838610E+03 E0= -.26838610E+03  d E =-.120748E-10

ZrSiSe4, as DFT relaxed it:
P-1; a 6.605, b 6.833, c 7.019, α 83.3, β 89.5, γ 79.0
Zr 2i 0.701 0.693 0.568
Si 2i 0.819 0.272 0.318
Se 2i 0.563 0.546 0.242
Se 2i 0.076 0.711 0.377
Se 2i 0.619 0.039 0.293
Se 2i 0.900 0.765 0.866
Zr has 7 Se at 2.62–2.85 Å; Si has 4 Se at 2.24–2.29 Å.

The relaxation of ZrSiSe4 on the coarser k-mesh, printed by the script:
step   energy/eV  volume/Å³  force/(eV/Å)  pressure/GPa  cycles
   1  -191.38487    299.991        0.1183          1.37       9
   2  -191.40233    306.024        0.1167         0.846      11
   3  -191.41404    308.743        0.0284         0.008      10
   4  -191.41501    308.875        0.0115        -0.013      11

VASP's OSZICAR for ZrSiSe4, on the final 4×4×4 k-mesh:
       N       E                     dE             d eps       ncg     rms          rms(c)
DAV:   1    -0.191468889957E+03   -0.19147E+03   -0.34953E+00  4752   0.855E+00    0.239E+00
DAV:   2    -0.191430815718E+03    0.38074E-01   -0.13093E-01  6232   0.212E+00    0.169E+00
DAV:   3    -0.191423700368E+03    0.71153E-02   -0.63136E-02  5208   0.105E+00    0.616E-01
DAV:   4    -0.191424731528E+03   -0.10312E-02   -0.75213E-03  5752   0.359E-01    0.158E-01
DAV:   5    -0.191424574444E+03    0.15708E-03   -0.65618E-04  5360   0.129E-01    0.600E-02
DAV:   6    -0.191424588098E+03   -0.13654E-04   -0.20957E-04  5528   0.565E-02    0.143E-02
DAV:   7    -0.191424586887E+03    0.12105E-05   -0.16046E-05  4600   0.220E-02
   1 F= -.19142459E+03 E0= -.19142459E+03  d E =-.553150E-42

Zr2Si3Se10, as DFT relaxed it:
C2/m; a 14.452, b 3.561, c 14.966, α 90.0, β 105.6, γ 90.0
Zr 4i 0.026 0.500 0.279
Si 2c 0.000 0.000 0.500
Si 4i 0.355 0.500 0.846
Se 4i 0.295 0.000 0.912
Se 4i 0.982 0.000 0.128
Se 4i 0.682 0.500 0.311
Se 4i 0.893 0.500 0.529
Se 4i 0.914 0.000 0.332
Zr has 7 Se at 2.66–2.82 Å; Si has 4 or 6 Se at 2.26–2.48 Å.

The relaxation of Zr2Si3Se10 on the coarser k-mesh, printed by the script:
step   energy/eV  volume/Å³  force/(eV/Å)  pressure/GPa  cycles
   1  -229.63905    360.494        0.1392         1.529       8
   2   -229.6591     367.74        0.1388         1.032      11
   3  -229.67835    370.875        0.0282         0.001      11
   4  -229.67896    370.958        0.0091         0.017      11

VASP's OSZICAR for Zr2Si3Se10, on the final 7×4×2 k-mesh:
       N       E                     dE             d eps       ncg     rms          rms(c)
DAV:   1    -0.229826039759E+03   -0.22983E+03   -0.40982E+00  4768   0.844E+00    0.289E+00
DAV:   2    -0.229744108205E+03    0.81932E-01   -0.18159E-01  5752   0.265E+00    0.190E+00
DAV:   3    -0.229739053230E+03    0.50550E-02   -0.99803E-02  4984   0.116E+00    0.765E-01
DAV:   4    -0.229740362413E+03   -0.13092E-02   -0.12415E-02  5560   0.460E-01    0.157E-01
DAV:   5    -0.229739826246E+03    0.53617E-03   -0.18260E-03  5120   0.174E-01    0.710E-02
DAV:   6    -0.229739830863E+03   -0.46162E-05   -0.39668E-04  5168   0.755E-02    0.156E-02
DAV:   7    -0.229739832481E+03   -0.16181E-05   -0.24712E-05  5264   0.232E-02
   1 F= -.22973983E+03 E0= -.22973983E+03  d E =-.181114E-43

Se, as DFT relaxed it:
P3221; a 4.321, b 4.321, c 5.025, α 90.0, β 90.0, γ 120.0
Se 3b 0.227 0.000 0.167
Se–Se contacts of 2.39 Å.

The relaxation of Se on the coarser k-mesh, printed by the script:
step  energy/eV  volume/Å³  force/(eV/Å)  pressure/GPa  cycles
   1  -42.43173     93.942        0.1435        -0.918       8
   2  -42.44611     92.073        0.1413        -0.785      10
   3  -42.48799      84.55        0.1591        -0.016      11
   4  -42.49432     79.294        0.0917         0.729      10
   5   -42.4967     81.234        0.0034         0.011      10

VASP's OSZICAR for Se, on the final 9×9×7 k-mesh:
       N       E                     dE             d eps       ncg     rms          rms(c)
DAV:   1    -0.424946337211E+02   -0.42495E+02   -0.27271E-01  3408   0.328E+00    0.180E-01
DAV:   2    -0.424967003052E+02   -0.20666E-02   -0.12193E-02  4392   0.531E-01    0.134E-01
DAV:   3    -0.424969755002E+02   -0.27519E-03   -0.60972E-04  3792   0.162E-01    0.247E-02
DAV:   4    -0.424969859573E+02   -0.10457E-04   -0.82491E-05  4392   0.472E-02    0.141E-02
DAV:   5    -0.424969899570E+02   -0.39997E-05   -0.12742E-05  3912   0.255E-02    0.354E-03
DAV:   6    -0.424969902250E+02   -0.26799E-06   -0.15070E-06  3768   0.547E-03
   1 F= -.42496990E+02 E0= -.42496990E+02  d E =-.401411E-13

Si, as DFT relaxed it:
Fd-3m (origin choice 1); a 5.431, b 5.431, c 5.431, α 90.0, β 90.0, γ 90.0
Si 8a 0.250 0.250 0.250
Si has 4 neighbours at 2.35 Å.

The relaxation of Si on the coarser k-mesh, printed by the script:
step  energy/eV  volume/Å³  force/(eV/Å)  pressure/GPa  cycles
   1  -17.39534      40.33             0        -0.631       6
   2  -17.39587     40.047             0         0.058       9

VASP's OSZICAR for Si, on the final 11×11×11 k-mesh:
       N       E                     dE             d eps       ncg     rms          rms(c)
DAV:   1    -0.174033457914E+02   -0.17403E+02   -0.31831E-01  3840   0.149E+00    0.244E+00
DAV:   2    -0.174041283058E+02   -0.78251E-03   -0.33758E-03  5040   0.170E-01    0.167E+00
DAV:   3    -0.174040156921E+02    0.11261E-03   -0.13377E-04  3920   0.362E-02    0.394E-01
DAV:   4    -0.174040644098E+02   -0.48718E-04   -0.42120E-06  4784   0.664E-03    0.223E-02
DAV:   5    -0.174040669859E+02   -0.25760E-05   -0.59584E-07  4464   0.213E-03    0.268E-03
DAV:   6    -0.174040669708E+02    0.15058E-07   -0.26369E-08  3376   0.498E-04
   1 F= -.17404067E+02 E0= -.17404067E+02  d E =-.169511E-09

The lowest states of the two searches for Zr2Si3Se9, in the potential:
group  atoms  Å³/atom  meV/atom
Cm        14    24.25       0.0
P1        28    26.89      12.4
P1        28    26.97      12.9
P1        28    27.04      13.3
Pm        28    24.46      14.1
Cm        14    24.45      17.1
Pm        28    25.35      17.1
Pm        28    25.46      17.7
Pm        14    24.36      18.7
P1        14    26.95      25.6
P1        14    27.08      27.0
Pm        28    26.44      28.9

The lowest of them:
Cm; a 12.616, b 3.541, c 15.344, α 90.0, β 97.8, γ 90.0
Zr 2a 0.448 0.000 0.414
Zr 2a 0.096 0.000 0.793
Si 2a 0.057 0.500 0.580
Si 2a 0.039 0.000 0.256
Si 2a 0.226 0.500 0.963
Se 2a 0.366 0.500 0.280
Se 2a 0.084 0.500 0.173
Se 2a 0.270 0.500 0.824
Se 2a 0.465 0.000 0.704
Se 2a 0.178 0.000 0.633
Se 2a 0.375 0.500 0.517
Se 2a 0.117 0.000 0.398
Se 2a 0.289 0.000 0.050
Se 2a 0.045 0.500 0.922
Zr has 6 or 7 Se at 2.62–2.81 Å; Si has 3 or 4 Se at 2.26–2.40 Å.

The lowest states of the two searches for Zr2Si3Se10, in the potential:
group  atoms  Å³/atom  meV/atom
C2/m      15    24.03       0.0
C2/m      15    24.04       3.5
C2/m      30    24.24       5.4
P1        30    25.40       6.4
P1        30    25.33       6.8
P-1       15    24.27       6.8
P-1       30    26.72      21.0
P1        30    24.63      22.2
P1        30    24.70      23.6
Cm        30    24.04      26.3
Cm        30    24.13      27.4
P1        30    25.07      31.1

The lowest of them:
C2/m; a 14.299, b 3.528, c 14.865, α 90.0, β 105.9, γ 90.0
Zr 4i 0.026 0.500 0.279
Si 2c 0.000 0.000 0.500
Si 4i 0.354 0.500 0.846
Se 4i 0.294 0.000 0.912
Se 4i 0.982 0.000 0.128
Se 4i 0.683 0.500 0.312
Se 4i 0.892 0.500 0.528
Se 4i 0.913 0.000 0.331
Zr has 7 Se at 2.65–2.80 Å; Si has 4 or 6 Se at 2.26–2.47 Å.

The lowest states of the two searches for ZrSiSe4, in the potential:
group  atoms  Å³/atom  meV/atom
P-1       12    25.00       0.0
P-1       12    25.01       0.0
Pnma      24    27.15       1.8
P-1       24    26.01       9.1
P-1       12    25.42       9.3
P-1       24    25.43       9.3
P21/c     24    24.77      18.0
P21/c     24    24.77      18.0
P21/c     24    24.99      20.4
P1        24    25.10      25.9
C2/m      12    25.61      27.4
P1        36    25.11      28.5

The lowest of them:
P-1; a 6.566, b 6.777, c 6.927, α 82.8, β 89.3, γ 78.8
Zr 2i 0.702 0.692 0.568
Si 2i 0.820 0.275 0.317
Se 2i 0.562 0.551 0.240
Se 2i 0.075 0.712 0.374
Se 2i 0.619 0.041 0.292
Se 2i 0.898 0.763 0.869
Zr has 7 Se at 2.61–2.83 Å; Si has 4 Se at 2.23–2.28 Å.

The lowest states of the two searches for ZrSi2Se5O, in the potential:
group  atoms  Å³/atom  meV/atom
P1        36    24.66       0.0
P1        36    24.62       0.9
Pm        18    24.56       1.4
P1        36    24.60       1.4
P1        36    24.67       2.6
Cm        18    24.89       3.6
Cm         9    23.07       5.7
Pm        18    24.11      25.3
Pm         9    23.88      31.1
Pmc21     18    23.51      34.8
Cm         9    23.83      35.5
Cm        18    24.17      35.9

The lowest of them:
P1; a 3.544, b 15.837, c 16.714, α 108.9, β 90.0, γ 90.0
Zr 0.638 0.196 0.833
Zr 0.138 0.026 0.917
Zr 0.638 0.697 0.824
Zr 0.137 0.531 0.910
Si 0.142 0.110 0.261
Si 0.142 0.905 0.218
Si 0.142 0.996 0.412
Si 0.138 0.267 0.685
Si 0.640 0.638 0.363
Si 0.639 0.449 0.234
Si 0.639 0.438 0.414
Si 0.138 0.774 0.679
Se 0.637 0.502 0.008
Se 0.144 0.135 0.403
Se 0.140 0.732 0.370
Se 0.641 0.822 0.153
Se 0.638 0.018 0.794
Se 0.642 0.976 0.490
Se 0.138 0.334 0.829
Se 0.139 0.202 0.955
Se 0.139 0.129 0.697
Se 0.638 0.300 0.614
Se 0.638 0.988 0.010
Se 0.639 0.587 0.476
Se 0.643 0.181 0.224
Se 0.139 0.397 0.147
Se 0.637 0.518 0.786
Se 0.139 0.375 0.460
Se 0.138 0.835 0.823
Se 0.138 0.705 0.947
Se 0.137 0.634 0.687
Se 0.638 0.813 0.612
O 0.141 0.004 0.209
O 0.142 0.921 0.319
O 0.640 0.557 0.275
O 0.639 0.410 0.312
Zr has 6 or 7 Se at 2.55–2.96 Å; Si has 4 Se/O at 1.62–2.29 Å.

The lowest states of the two searches for ZrSi2Se6, in the potential:
group  atoms  Å³/atom  meV/atom
P-1       18    25.52       0.0
P-1       18    25.08       0.6
P1        54    25.18      29.4
C2/m      18    23.52      29.9
C2/m      18    24.19      30.0
P1        18    25.39      31.4
C2/m      18    24.31      31.5
C2/m      18    24.34      31.7
Cm        18    24.37      32.2
Cmc21     18    24.38      32.6
C2/m      18    24.75      36.7
P-1       18    25.57      37.9

The lowest of them:
P-1; a 3.544, b 7.108, c 18.514, α 81.7, β 84.6, γ 89.8
Zr 2i 0.708 0.110 0.083
Si 2i 0.540 0.528 0.420
Si 2i 0.129 0.085 0.243
Se 2i 0.831 0.139 0.833
Se 2i 0.259 0.222 0.979
Se 2i 0.173 0.336 0.152
Se 2i 0.079 0.556 0.340
Se 2i 0.590 0.072 0.323
Se 2i 0.504 0.255 0.501
Zr has 7 Se at 2.65–2.81 Å; Si has 4 Se at 2.26–2.30 Å.

The lowest states of the two searches for ZrSiSe3, in the potential:
group  atoms  Å³/atom  meV/atom
P21/m     10    25.11       0.0
P21       20    24.34       4.9
R-3       10    23.34      11.0
R-3       10    23.35      11.0
P1        30    23.61      11.8
R-3m      10    22.77      12.8
P-31m     10    23.41      13.2
P-31m     10    23.41      13.2
Cmc21     20    23.57      13.6
C2/m      10    23.74      15.2
P21/m     10    20.92      19.4
P1        30    23.47      26.1

The lowest of them:
P21/m; a 6.908, b 3.664, c 10.443, α 90.0, β 108.2, γ 90.0
Zr 2e 0.268 0.750 0.849
Si 2e 0.056 0.250 0.568
Se 2e 0.313 0.250 0.043
Se 2e 0.395 0.250 0.683
Se 2e 0.055 0.750 0.248
Zr has 7 Se at 2.67–2.84 Å; Si has 2 Se at 2.27–2.28 Å.

The lowest states of the two searches for Zr2SiSe6, in the potential:
group  atoms  Å³/atom  meV/atom
P2/m      18    24.88       0.0
P-1       18    24.76       1.5
Pm        18    25.06       2.4
P2/m      18    25.14       3.7
P-1       18    25.43       8.0
P1        54    25.79      11.5
Pm        18    25.48      21.4
P1        36    25.48      21.9
Pm        18    25.57      23.2
P1        54    24.96      23.5
Cm        18    25.74      24.9
P1        18    25.13      28.1

The lowest of them:
P2/m; a 6.559, b 3.673, c 18.726, α 90.0, β 96.8, γ 90.0
Zr 2m 0.552 0.000 0.164
Zr 2n 0.052 0.500 0.164
Si 2m 0.664 0.000 0.454
Se 2m 0.807 0.000 0.922
Se 2m 0.682 0.000 0.576
Se 2n 0.822 0.500 0.408
Se 2n 0.691 0.500 0.079
Se 2n 0.589 0.500 0.750
Se 2m 0.912 0.000 0.249
Zr has 6 Se at 2.67–2.69 Å; Si has 4 Se at 2.27–2.33 Å.

The lowest states of the two searches for Zr2Si3Se8O2, in the potential:
group  atoms  Å³/atom  meV/atom
P1        15    23.39       0.0
P1        15    23.45       0.6
P1        15    23.47       0.8
P1        15    23.51       0.9
P1        15    23.55       1.5
P1        15    23.65       2.0
Cm        15    23.30      39.9
P1        60    23.69      43.8
Cm        15    23.40      44.4
P1        60    23.98      46.3
Cm        15    23.52      48.7
Pm        30    23.61      49.7

The lowest of them:
P1; a 3.578, b 6.975, c 14.203, α 93.9, β 97.2, γ 90.0
Zr 0.361 0.110 0.242
Zr 0.822 0.608 0.244
Si 0.132 0.897 0.823
Si 0.101 0.307 0.761
Si 0.036 0.679 0.630
Se 0.781 0.271 0.131
Se 0.681 0.902 0.924
Se 0.291 0.767 0.133
Se 0.892 0.952 0.353
Se 0.503 0.825 0.562
Se 0.402 0.448 0.354
Se 0.646 0.411 0.851
Se 0.024 0.357 0.604
O 0.098 0.074 0.755
O 0.093 0.714 0.745
Zr has 6 Se at 2.61–2.76 Å; Si has 4 Se/O at 1.61–2.30 Å.

The lowest states of the two searches for Zr3Si3Se11O, in the potential:
group  atoms  Å³/atom  meV/atom
P-1       36    24.19       0.0
P-1       36    24.76       1.3
P-1       36    24.74       2.4
P-1       36    24.73       2.4
P-1       36    24.68       2.7
P-1       36    24.73       3.2
P1        36    24.59       4.1
P1        36    24.61       4.2
P-1       36    24.46       5.9
P1        36    24.43       8.5
P1        36    24.46       9.2
P1        36    24.41      10.9

The lowest of them:
P-1; a 8.987, b 9.589, c 11.321, α 78.8, β 82.9, γ 65.7
Zr 2i 0.323 0.222 0.017
Zr 2i 0.369 0.452 0.627
Zr 2i 0.001 0.887 0.686
Si 2i 0.806 0.259 0.568
Si 2i 0.487 0.081 0.751
Si 2i 0.194 0.587 0.906
Se 2i 0.359 0.975 0.906
Se 2i 0.939 0.159 0.740
Se 2i 0.951 0.365 0.432
Se 2i 0.350 0.203 0.582
Se 2i 0.705 0.852 0.737
Se 2i 0.209 0.941 0.500
Se 2i 0.133 0.417 0.829
Se 2i 0.674 0.310 0.249
Se 2i 0.320 0.471 0.077
Se 2i 0.979 0.811 0.932
Se 2i 0.546 0.256 0.825
O 2i 0.623 0.405 0.554
Zr has 7 Se/O at 2.22–2.99 Å; Si has 4 Se/O at 1.67–2.29 Å.

The lowest states of the two searches for Si2Se3O, in the potential:
group  atoms  Å³/atom  meV/atom
P1        18    25.54       0.0
P1        18    25.52       0.0
P1        18    25.64       1.2
P1        18    24.65       1.9
P1        18    24.65       1.9
P1        18    25.93       2.1
P1        18    25.93       2.1
P1        18    25.88       5.8
P1        18    25.90       5.8
P1        18    25.14       8.8
P1        18    25.13       8.9
P1        18    26.27       9.0

The lowest of them:
P1; a 6.716, b 6.873, c 10.837, α 72.8, β 74.3, γ 87.5
Si 0.285 0.705 0.471
Si 0.028 0.966 0.026
Si 0.195 0.636 0.228
Si 0.323 0.921 0.713
Si 0.304 0.390 0.774
Si 0.659 0.609 0.285
Se 0.295 0.016 0.499
Se 0.116 0.295 0.992
Se 0.720 0.949 0.178
Se 0.075 0.472 0.647
Se 0.990 0.892 0.843
Se 0.482 0.458 0.183
Se 0.521 0.646 0.759
Se 0.537 0.157 0.726
Se 0.925 0.404 0.311
O 0.195 0.748 0.341
O 0.512 0.610 0.432
O 0.184 0.808 0.092
Si has 4 Se/O at 1.62–2.28 Å.

The lowest states of the two searches for SiSeO, in the potential:
group  atoms  Å³/atom  meV/atom
Cmc21      6    20.14       0.0
Cmc21      6    20.14       0.0
Pnma      12    20.15       0.8
Pnma      12    20.14       0.8
P21/c     24    20.32       3.3
P21/c     24    20.34       3.3
P21       24    20.51       3.7
P21       24    20.49       3.7
P21       24    20.38       4.2
P21       24    20.40       4.2
Cmc21     18    20.43       5.3
P21/c     12    20.72       5.5

The lowest of them:
Cmc21; a 3.461, b 14.219, c 4.909, α 90.0, β 90.0, γ 90.0
Si 4a 0.000 0.565 0.757
Se 4a 0.000 0.838 0.168
O 4a 0.500 0.972 0.568
Si has 4 Se/O at 1.62–2.26 Å.

The lowest states of the two searches for SiSe2, in the potential:
group  atoms  Å³/atom  meV/atom
Cmce      12    25.57       0.0
Cmce      12    25.58       0.0
P21/c     12    25.93       0.2
P21/c     12    25.92       0.2
P-1       24    26.08       1.0
P-1       24    26.09       1.0
P21/c     24    26.57       2.6
P21/c     24    26.58       2.6
C2        12    25.90       3.8
C2        12    25.89       3.8
Cc        24    26.15       4.4
P21/c     24    26.19       6.3

The lowest of them:
Cmce; a 10.934, b 11.429, c 4.911, α 90.0, β 90.0, γ 90.0
Si 8d 0.368 0.000 0.500
Se 8f 0.500 0.618 0.229
Se 8e 0.250 0.875 0.250
Si has 4 Se at 2.28 Å.
